# Local structure and the atoms' vibrations: Al5Bi2Cl21, polymorph S477

The nominal charges in Al5Bi2Cl21 are Al +3, Bi +3 and Cl -1.

Local structure and the atoms' vibrations of polymorph S477: near contacts, from the learned potential's harmonic phonons
| Pair | Contacts in the primitive cell | Mean length (Å) | Static variance (Å²) | Thermal σ² at 20 K (Å²) | At 300 K | Range of lengths (Å) | Range of σ² at 300 K |
| --- | --- | --- | --- | --- | --- | --- | --- |
| Al–Cl | 20 | 2.149 | 0.0043 | 0.0024 | 0.0033 | 2.070 to 2.306 | 0.0023 to 0.0058 |
| Bi–Cl | 15 | 2.849 | 0.0320 | 0.0039 | 0.0162 | 2.569 to 3.123 | 0.0068 to 0.0346 |

The atoms' vibrations in S477, where β is the reduced partition function ratio for a nominal isotope one unit heavier than the element's mean mass
| Element | Kinetic energy at 300 K (meV) | Mean force constant (N/m) | 1000 ln β per mass unit at 300 K | At 600 K |
| --- | --- | --- | --- | --- |
| Al | 50.30 | 270 | 15.93 | 4.26 |
| Cl | 42.08 | 98 | 3.51 | 0.91 |
| Bi | 39.45 | 114 | 0.12 | 0.03 |

Limits and warnings
The motion is harmonic, so the peaks are symmetric. These values have no error bar of their own.
With the force constants interpolated between the supercell's own wave vectors, S477 has imaginary modes down to 0.19i THz, which are left out of any sum that meets them. At q = (−2/9, −1/9, −1/9) in the conventional cell's reciprocal axes, interpolation gives 0.19i THz, and a supercell that holds that wave vector gives 0.36 THz. So that mode is an artefact of the interpolation.
In S477 54% of the rms force at 600 K isn't harmonic, so its values at that temperature and above are rough.
For Cl in S477 43% of the rms force isn't harmonic at 300 K, so that element's motion is rough from there.
No separate long-range electric term is added to the phonons, so the splitting of longitudinal from transverse optical modes is missing at Γ and rough near it.

Wall time and hardware
The phonons, the pair distributions and the neutron spectra together, in the learned potential, for S477 (28 atoms in the cell): 10 s on one H100 and 20 CPU cores, both shared with up to five other calculations.
